# Thermal expansion and heat capacity: Cs2KZn6H12Au3N6O30, polymorph S22

The nominal charges in Cs2KZn6H12Au3N6O30 are Cs +1, K +1, Zn +2, H +1, Au +1, N +5 and O -2.

Thermal expansion and heat capacity of polymorph S22, from harmonic phonons in the learned potential
| At 300 K | Value | Error bar | The bar covers |
| --- | --- | --- | --- |
| Volume expansion, first order (10⁻⁶/K) | 90.2 | ±14.8 | supercell, mesh and strain; the two theories |
| Volume expansion, quasi-harmonic over volume (10⁻⁶/K) | 105.0 | ±16.1 | the two theories; the fit's range |
| Grüneisen parameter, αBV/Cv | 0.91 | ±0.15 | supercell, mesh and strain; the two theories |
| Cp (J/(K mol of atoms)) | 15.84 | ±0.14 | supercell, mesh and strain; the expansion's bar |
| Vibrational entropy (J/(K mol of atoms)) | 21.49 | ±0.01 | supercell, mesh and strain |
| Static bulk modulus (GPa) | 20.2 | ±0.1 | supercell, mesh and strain |
| Bulk modulus, quasi-harmonic over volume (GPa) | 15.3 | ±0.6 | the fit's range |
| Cp (J/(g K)) | 0.510 | ±0.004 | supercell, mesh and strain; the expansion's bar |
| Debye temperature of the hot limit, from the mean square frequency (K) | 2074 | not calculated | nothing |

Linear expansion of S22 at 300 K, to first order (10⁻⁶/K)
| Run | Along a | Along b | Along c | Least principal value | Middle | Greatest |
| --- | --- | --- | --- | --- | --- | --- |
| Main | 8.4 | 29.2 | 27.4 | −25.8 | 10.6 | 105.4 |
| Repeated with other settings | 15.3 | 6.5 | 38.4 | −47.2 | 14.4 | 123.9 |

Against temperature
| T (K) | Volume expansion, first order (10⁻⁶/K) | Volume expansion, quasi-harmonic over volume (10⁻⁶/K) | Cp, first order (J/(g K)) | Bulk modulus, quasi-harmonic over volume (GPa) |
| --- | --- | --- | --- | --- |
| 100 | 71.3 | 72.5 | 0.288 | 18.0 |
| 200 | 85.6 | 92.8 | 0.416 | 16.7 |
| 300 | 90.2 | 105.0 | 0.510 | 15.3 |

Sources of the error bar on the first-order volume expansion of S22, added in quadrature
| Source | Arithmetic | Change (10⁻⁶/K) |
| --- | --- | --- |
| supercell, mesh and strain | 91.09 − 90.22 | 0.87 |
| the two theories | 104.98 − 90.22 | 14.76 |

Limits and warnings
No bar covers anharmonicity beyond the quasi-harmonic level or the functional's error.
In S22 48% of the rms force at 300 K isn't harmonic, so its values at that temperature and above are rough.
For H in S22 47% of the rms force isn't harmonic at 100 K, so that element's motion is rough from there.
No separate long-range electric term is added to the phonons, so the splitting of longitudinal from transverse optical modes is missing at Γ and rough near it.
Values above room temperature assume that the phase survives.

Wall time and hardware
The relaxation and the phonons at rest, under strain and at each volume, with their tests, in the learned potential, for S22 (60 atoms in the cell): 288 s on one H100 and 20 CPU cores, both shared with up to five other calculations.
